# Phonons of BeSeCl6 in DFT: Be6Si2SeCl24

Calculated with VASP (r²SCAN+rVV10) and phonopy.

## The displacements

| Run | Atom | Displacement (Å) | Energy above the undisplaced cell (meV) | Restoring force over displacement (eV/Å²) | Electronic steps |
| --- | --- | --- | --- | --- | --- |
| 1 | Be 1 | −0.0029 0.0149 0.0130 | 1.42 | 6.882 | 9 |
| 2 | Be 1 | −0.0151 −0.0027 −0.0129 | 1.88 | 9.615 | 9 |
| 3 | Be 1 | −0.0134 −0.0087 0.0121 | 1.59 | 8.395 | 9 |
| 4 | Cl 9 | −0.0029 0.0149 0.0130 | 1.69 | 8.801 | 9 |
| 5 | Cl 9 | −0.0151 −0.0027 −0.0129 | 1.02 | 4.699 | 9 |
| 6 | Cl 9 | −0.0134 −0.0087 0.0121 | 1.09 | 5.506 | 9 |
| 7 | Cl 17 | −0.0029 0.0149 0.0130 | 1.49 | 8.023 | 9 |
| 8 | Cl 17 | −0.0151 −0.0027 −0.0129 | 1.27 | 6.606 | 9 |
| 9 | Cl 17 | −0.0134 −0.0087 0.0121 | 1.55 | 6.137 | 9 |
| 10 | Cl 21 | −0.0029 0.0149 0.0130 | 0.67 | 3.745 | 9 |
| 11 | Cl 21 | −0.0151 −0.0027 −0.0129 | 1.04 | 6.197 | 9 |
| 12 | Cl 21 | −0.0134 −0.0087 0.0121 | 1.37 | 6.566 | 9 |
| 13 | Cl 25 | −0.0029 0.0149 0.0130 | 0.71 | 3.668 | 9 |
| 14 | Cl 25 | −0.0151 −0.0027 −0.0129 | 0.59 | 3.002 | 9 |
| 15 | Cl 25 | −0.0134 −0.0087 0.0121 | 1.36 | 7.290 | 9 |
| 16 | Cl 29 | −0.0029 0.0149 0.0130 | 1.15 | 6.797 | 9 |
| 17 | Cl 29 | −0.0151 −0.0027 −0.0129 | 0.85 | 4.119 | 9 |
| 18 | Cl 29 | −0.0134 −0.0087 0.0121 | 0.69 | 2.872 | 9 |
| 19 | Cl 49 | −0.0029 0.0149 0.0130 | 0.55 | 2.391 | 9 |
| 20 | Cl 49 | −0.0151 −0.0027 −0.0129 | 1.92 | 8.857 | 9 |
| 21 | Cl 49 | −0.0134 −0.0087 0.0121 | 0.82 | 3.376 | 9 |
| 22 | Se 57 | −0.0029 0.0149 0.0130 | 2.95 | 14.907 | 9 |
| 23 | Se 57 | −0.0151 −0.0027 −0.0129 | 2.75 | 14.475 | 9 |
| 24 | Se 57 | −0.0134 −0.0087 0.0121 | 2.65 | 13.371 | 9 |
| 25 | Be 1 | 0.0029 −0.0149 −0.0130 | 1.44 | 7.465 | 9 |
| 26 | Be 1 | 0.0151 0.0027 0.0129 | 2.09 | 10.307 | 9 |
| 27 | Be 1 | 0.0134 0.0087 −0.0121 | 1.70 | 8.067 | 9 |
| 28 | Cl 9 | 0.0029 −0.0149 −0.0130 | 1.71 | 8.214 | 9 |
| 29 | Cl 9 | 0.0151 0.0027 0.0129 | 0.87 | 4.788 | 9 |
| 30 | Cl 9 | 0.0134 0.0087 −0.0121 | 1.12 | 5.581 | 9 |
| 31 | Cl 17 | 0.0029 −0.0149 −0.0130 | 1.62 | 7.575 | 9 |
| 32 | Cl 17 | 0.0151 0.0027 0.0129 | 1.42 | 6.900 | 9 |
| 33 | Cl 17 | 0.0134 0.0087 −0.0121 | 0.89 | 6.039 | 9 |
| 34 | Cl 21 | 0.0029 −0.0149 −0.0130 | 0.81 | 3.673 | 9 |
| 35 | Cl 21 | 0.0151 0.0027 0.0129 | 1.51 | 6.576 | 9 |
| 36 | Cl 21 | 0.0134 0.0087 −0.0121 | 1.34 | 6.993 | 9 |
| 37 | Cl 25 | 0.0029 −0.0149 −0.0130 | 0.75 | 3.597 | 9 |
| 38 | Cl 25 | 0.0151 0.0027 0.0129 | 0.62 | 3.019 | 9 |
| 39 | Cl 25 | 0.0134 0.0087 −0.0121 | 1.48 | 6.868 | 9 |
| 40 | Cl 29 | 0.0029 −0.0149 −0.0130 | 1.51 | 6.534 | 9 |
| 41 | Cl 29 | 0.0151 0.0027 0.0129 | 0.78 | 4.072 | 9 |
| 42 | Cl 29 | 0.0134 0.0087 −0.0121 | 0.46 | 2.862 | 9 |
| 43 | Cl 49 | 0.0029 −0.0149 −0.0130 | 0.40 | 2.376 | 9 |
| 44 | Cl 49 | 0.0151 0.0027 0.0129 | 1.75 | 9.555 | 9 |
| 45 | Cl 49 | 0.0134 0.0087 −0.0121 | 0.51 | 3.323 | 9 |
| 46 | Se 57 | 0.0029 −0.0149 −0.0130 | 3.02 | 14.961 | 9 |
| 47 | Se 57 | 0.0151 0.0027 0.0129 | 3.03 | 14.445 | 9 |
| 48 | Se 57 | 0.0134 0.0087 −0.0121 | 2.78 | 13.813 | 9 |

## The run that the report quotes

```
DAV:   3    -0.483941456118E+03    0.10134E-02   -0.18677E-01   608   0.818E-01    0.644E-01
DAV:   4    -0.483941232105E+03    0.22401E-03   -0.22882E-02   592   0.348E-01    0.319E-01
DAV:   5    -0.483940783566E+03    0.44854E-03   -0.40204E-03   616   0.126E-01    0.187E-01
DAV:   6    -0.483940905459E+03   -0.12189E-03   -0.82438E-04   600   0.608E-02    0.470E-02
DAV:   7    -0.483940923898E+03   -0.18439E-04   -0.71889E-05   616   0.174E-02    0.236E-02
DAV:   8    -0.483940921607E+03    0.22904E-05   -0.16160E-05   592   0.102E-02    0.114E-02
DAV:   9    -0.483940921732E+03   -0.12484E-06   -0.64227E-06   472   0.467E-03
   1 F= -.48394092E+03 E0= -.48394092E+03  d E =-.328915E-25
```

```
  FREE ENERGIE OF THE ION-ELECTRON SYSTEM (eV)
  ---------------------------------------------------
  free  energy   TOTEN  =      -483.94092173 eV

  energy  without entropy=     -483.94092173  energy(sigma->0) =     -483.94092173
 POSITION                                       TOTAL-FORCE (eV/Angst)
 -----------------------------------------------------------------------------------
     -9.51162      0.79643      5.17977        -0.003922     -0.000346     -0.001078
    -11.41134     -0.81062     -2.47077        -0.003838     -0.003068      0.002652
     -4.39212     -0.82515     -2.48328         0.011967     -0.005400      0.009605
    -16.53084      0.81095      5.19228        -0.016993     -0.003640      0.007818
    -14.76581      2.47577     10.17134         0.007313      0.003007      0.003138
     -7.74659      2.46125     10.15883         0.001999      0.004272      0.003138
     -9.64631      0.85420      2.50829         0.003924      0.005104     -0.001183
     -2.62709      0.83967      2.49578        -0.007999      0.003703      0.006970
     -9.56956     -0.73005      3.78961         0.002115     -0.001759      0.005568
    -11.46927     -2.33710     -3.86094         0.003507      0.002139      0.000355
     -6.18013      6.42781      3.76728         0.000382     -0.000101      0.000900
    -16.58877     -0.71552      3.80211         0.003098     -0.000985      0.001330
    -12.97780     -4.77719      3.92078        -0.005706      0.001691     -0.005594
     -7.68866      3.98772     11.54900         0.001158     -0.000370     -0.005624
     -9.58837      2.38067      3.89846        -0.001952     -0.001068     -0.003579
     -2.56916      2.36615      3.88595        -0.001121     -0.001351     -0.006271
     -9.45581     -4.49498      3.99637        -0.002256      0.037781      0.126993
    -13.08560      2.67740      3.98655         0.003218      0.017017     -0.012951
     -6.06638      2.66288      3.97404         0.002976      0.016607     -0.013350
     -7.96610      1.05583     -3.67650         0.003896      0.017214     -0.013052
    -14.65838     -2.65188      1.34836        -0.011140      0.008237     -0.006869
     -7.63916     -2.66640      1.33586        -0.006088      0.013070     -0.006021
    -11.26895      4.50598      1.32604        -0.009506      0.010635     -0.006663
    -12.75866     -1.04483      8.99891        -0.012764      0.005911     -0.008203
    -13.07008      2.58733      9.04162        -0.002662     -0.002740      0.000768
     -6.05086      2.57280      9.02912        -0.002204     -0.001624      0.001845
     -7.95058      0.96575      1.37857        -0.003764     -0.001185      0.003375
     -0.93136      0.95123      1.36607        -0.002702      0.009416      0.010604
    -11.40707     -2.60197      1.38858        -0.002015      0.014920      0.001081
     -6.11793      6.16294      9.01680        -0.001328      0.014722      0.000130
     -8.01764      4.55589      1.36625        -0.003008      0.016639      0.000642
     -9.50736     -0.99492      9.03912         0.006776      0.008139     -0.000241
    -11.20735      0.68487      6.30949         0.004343      0.000057     -0.004167
    -13.10707     -0.92218     -1.34106         0.003884      0.000963     -0.003506
     -6.08785     -0.93670     -1.35356        -0.002433      0.002724     -0.000892
    -18.22657      0.69940      6.32200         0.005351      0.006619      0.004892
    -11.14029     -2.90526      6.32181        -0.092921      0.090788      0.018958
    -13.04000     -4.51231     -1.32873        -0.000603     -0.010916      0.000650
     -7.75086      4.25260      6.29949         0.000313     -0.013737      0.000279
     -9.65057      2.64554     -1.35106         0.001545     -0.012788      0.000044
     -7.88898     -2.85535      6.36203         0.052579      0.056687      0.025259
    -11.51877      4.31703      6.35221         0.010212     -0.008412      0.007195
     -4.49955      4.30250      6.33970         0.007377     -0.010736      0.007028
     -6.39927      2.69545     -1.31084         0.011312     -0.006145      0.007754
    -13.09155     -1.01226      3.71402        -0.004259     -0.015829      0.014670
     -6.07233     -1.02678      3.70151        -0.002453     -0.015239      0.015878
     -9.70212      6.14560      3.69170        -0.003730     -0.016110      0.017668
    -11.19183      0.59480     11.36457        -0.002816     -0.015914      0.005103
    -14.69186     -6.20371      1.43271         0.008755     -0.000462     -0.003241
     -9.40272      2.56120      9.06093         0.009380     -0.003573     -0.003355
    -11.30243      0.95415      1.41039         0.010510     -0.001774     -0.001561
     -4.28322      0.93962      1.39788         0.015820      0.002588     -0.001765
     -7.85550      0.69648      6.27768        -0.012222     -0.000736      0.001812
     -9.75521     -0.91057     -1.37287        -0.010886      0.001653      0.001375
     -4.46607      7.85433      6.25535        -0.015339      0.009847      0.001663
    -14.87471      0.71100      6.29018        -0.004584      0.002750      0.003005
     -9.51984     -4.31396      6.15794         0.047573     -0.212219     -0.202573
    -13.14668      2.84350      6.13513        -0.008520     -0.001468     -0.001097
     -6.12747      2.82898      6.12262        -0.004299      0.007866     -0.000809
     -8.02718      1.22193     -1.52792        -0.010410     -0.001426     -0.001594
    -13.03046     -1.17836      1.56544         0.011921     -0.003742     -0.000943
     -6.01125     -1.19288      1.55293         0.002727     -0.013402     -0.004372
     -9.64104      5.97950      1.54311         0.017555     -0.016066     -0.014402
    -11.13075      0.42869      9.21598         0.002954      0.011565      0.014812
 -----------------------------------------------------------------------------------
    total drift:                                0.000101     -0.000063      0.000001
```

## Frequencies at the wave vectors that the supercell holds, in THz

(−0.250, 0.500, 0.250): 1.18 1.32 1.49 1.61 1.74 1.93 1.99 2.06 2.15 2.39 2.45 2.77 2.89 3.02 3.22 3.35 3.44 3.54 3.86 4.30 4.43 4.77 4.84 4.94 5.00 5.04 5.31 5.57 5.69 5.77 5.88 6.37 6.59 7.17 8.94 9.70 9.78 9.97 10.75 11.14 11.33 11.43 11.91 14.69 15.84 17.06 17.50 18.71

(0.500, 0.000, 0.500): 1.25 1.47 1.52 1.67 1.72 1.89 2.16 2.18 2.44 2.51 2.51 2.75 2.75 3.02 3.17 3.20 3.22 3.80 3.88 4.14 4.60 4.74 4.90 5.01 5.08 5.12 5.12 5.42 5.48 5.76 5.78 6.35 6.63 7.05 8.92 9.62 9.69 9.98 10.49 11.06 11.39 11.51 11.90 14.32 16.42 16.88 17.64 18.65
